# A shear to the peak of the stress for F2-1: ZrTa2In3F23

Its self-consistent runs, the preliminary ones and those for corrections included. Energies and band edges depend on the cutoff and k-points, and different programs and functionals share no zero. A gap that is reported also takes in k-points off these meshes
| Program | Functional | Cutoff (eV) | Cell | Å³/atom | k-points | Energy (eV) | Band edges on its mesh (eV) | Pressure (GPa) | Largest force (eV/Å) |
| --- | --- | --- | --- | --- | --- | --- | --- | --- | --- |
| Our DFT code | r2scan+rvv10 | 500 | In6Zr2Ta4F46 | 13.757 | 10 | −119101.77825 | 1.6472 7.2023 | −0.000 | 0.0006 |
| Our DFT code | r2scan+rvv10 | 500 | In6Zr2Ta4F46 | 13.757 | 30 | −119101.77824 | 1.6455 7.2023 | −0.000 | 0.0006 |
| Our DFT code | r2scan+rvv10 | 500 | In6Zr2Ta4F46 | 13.757 | 11 | −119101.76927 | 1.6448 7.2008 | −0.007 | 0.0008 |
| Our DFT code | r2scan+rvv10 | 500 | In6Zr2Ta4F46 | 13.894 | 11 | −119101.76055 | 1.5272 7.0808 | −0.184 | 0.0019 |
| Our DFT code | r2scan+rvv10 | 500 | In6Zr2Ta4F46 | 13.894 | 11 | −119101.75287 | 1.5303 7.0684 | −0.326 | 0.0009 |
| Our DFT code | r2scan+rvv10 | 500 | In6Zr2Ta4F46 | 13.894 | 11 | −119101.76009 | 1.5254 7.0770 | −0.196 | 0.0015 |
| Our DFT code | r2scan+rvv10 | 500 | In6Zr2Ta4F46 | 13.757 | 11 | −119101.76027 | 1.6512 7.1983 | 0.007 | 0.0012 |
| Our DFT code | r2scan+rvv10 | 500 | In6Zr2Ta4F46 | 13.757 | 11 | −119101.76580 | 1.6415 7.2042 | −0.007 | 0.0009 |
| Our DFT code | r2scan+rvv10 | 500 | In6Zr2Ta4F46 | 13.741 | 11 | −119101.77083 | 1.6539 7.2170 | 0.003 | 0.0010 |
| Our DFT code | r2scan+rvv10 | 500 | In6Zr2Ta4F46 | 13.743 | 11 | −119101.77083 | 1.6512 7.2149 | −0.001 | 0.0019 |
| Our DFT code | r2scan+rvv10 | 500 | In6Zr2Ta4F46 | 13.701 | 11 | −119101.65473 | 1.6699 7.2551 | 0.072 | 0.0012 |
| Our DFT code | r2scan+rvv10 | 500 | In6Zr2Ta4F46 | 13.751 | 11 | −119101.65652 | 1.6271 7.2092 | 0.004 | 0.0019 |
| Our DFT code | r2scan+rvv10 | 500 | In6Zr2Ta4F46 | 13.761 | 11 | −119101.32019 | 1.6328 7.2149 | 0.241 | 0.0017 |
| Our DFT code | r2scan+rvv10 | 500 | In6Zr2Ta4F46 | 13.971 | 11 | −119101.44580 | 1.5594 7.1420 | 0.281 | 0.0021 |
| Our DFT code | r2scan+rvv10 | 500 | In6Zr2Ta4F46 | 14.265 | 11 | −119101.52189 | 1.3118 6.9041 | −0.091 | 0.0010 |
| Our DFT code | r2scan+rvv10 | 500 | In6Zr2Ta4F46 | 14.297 | 11 | −119101.55129 | 1.2760 6.8766 | −0.112 | 0.0020 |
| Our DFT code | r2scan+rvv10 | 500 | In6Zr2Ta4F46 | 14.352 | 11 | −119101.58262 | 1.2152 6.8165 | −0.264 | 0.0019 |
| Our DFT code | r2scan+rvv10 | 500 | In6Zr2Ta4F46 | 14.227 | 11 | −119101.63611 | 1.2925 6.9319 | −0.139 | 0.0006 |
| Our DFT code | r2scan+rvv10 | 500 | In6Zr2Ta4F46 | 14.123 | 11 | −119101.64524 | 1.3742 7.0347 | 0.051 | 0.0010 |
| Our DFT code | r2scan+rvv10 | 500 | In6Zr2Ta4F46 | 14.155 | 11 | −119101.64637 | 1.3479 7.0054 | 0.007 | 0.0010 |
| Our DFT code | r2scan+rvv10 | 500 | In6Zr2Ta4F46 | 14.161 | 11 | −119101.64664 | 1.3441 7.0010 | 0.005 | 0.0008 |
| Our DFT code | r2scan+rvv10 | 500 | In6Zr2Ta4F46 | 14.172 | 11 | −119101.64691 | 1.3346 6.9912 | 0.002 | 0.0013 |
| Our DFT code | r2scan+rvv10 | 500 | In6Zr2Ta4F46 | 14.181 | 11 | −119101.64713 | 1.3270 6.9837 | −0.000 | 0.0005 |
| Our DFT code | r2scan+rvv10 | 500 | In6Zr2Ta4F46 | 14.201 | 11 | −119101.64701 | 1.3115 6.9678 | 0.002 | 0.0017 |
| Our DFT code | r2scan+rvv10 | 500 | In6Zr2Ta4F46 | 14.196 | 11 | −119101.64714 | 1.3150 6.9717 | −0.000 | 0.0006 |
| Our DFT code | r2scan+rvv10 | 500 | In6Zr2Ta4F46 | 13.747 | 11 | −119101.73106 | 1.6410 7.2119 | −0.012 | 0.0005 |
| Our DFT code | r2scan+rvv10 | 500 | In6Zr2Ta4F46 | 13.739 | 11 | −119101.73111 | 1.6480 7.2196 | −0.000 | 0.0023 |
| Our DFT code | r2scan+rvv10 | 500 | In6Zr2Ta4F46 | 13.756 | 11 | −119101.50881 | 1.6122 7.2089 | 0.087 | 0.0017 |
| Our DFT code | r2scan+rvv10 | 500 | In6Zr2Ta4F46 | 13.833 | 11 | −119101.51481 | 1.5501 7.1435 | 0.060 | 0.0015 |
| Our DFT code | r2scan+rvv10 | 500 | In6Zr2Ta4F46 | 14.016 | 11 | −119101.52685 | 1.3986 7.0050 | 0.082 | 0.0004 |
| Our DFT code | r2scan+rvv10 | 500 | In6Zr2Ta4F46 | 14.423 | 11 | −119101.57096 | 1.0719 6.6880 | −0.179 | 0.0007 |
| Our DFT code | r2scan+rvv10 | 500 | In6Zr2Ta4F46 | 14.215 | 11 | −119101.58084 | 1.2521 6.8621 | 0.004 | 0.0014 |
| Our DFT code | r2scan+rvv10 | 500 | In6Zr2Ta4F46 | 14.251 | 11 | −119101.58504 | 1.2164 6.8302 | −0.025 | 0.0005 |
| Our DFT code | r2scan+rvv10 | 500 | In6Zr2Ta4F46 | 14.243 | 11 | −119101.58531 | 1.2213 6.8372 | −0.011 | 0.0019 |
| Our DFT code | r2scan+rvv10 | 500 | In6Zr2Ta4F46 | 14.241 | 11 | −119101.58548 | 1.2187 6.8399 | 0.004 | 0.0016 |
| Our DFT code | r2scan+rvv10 | 500 | In6Zr2Ta4F46 | 14.242 | 11 | −119101.58562 | 1.2192 6.8391 | 0.001 | 0.0011 |
| Our DFT code | r2scan+rvv10 | 500 | In6Zr2Ta4F46 | 13.745 | 11 | −119101.69794 | 1.6378 7.2141 | −0.003 | 0.0013 |
| Our DFT code | r2scan+rvv10 | 500 | In6Zr2Ta4F46 | 13.758 | 11 | −119101.58895 | 1.6107 7.2035 | 0.033 | 0.0004 |
| Our DFT code | r2scan+rvv10 | 500 | In6Zr2Ta4F46 | 13.790 | 11 | −119101.58975 | 1.5841 7.1754 | 0.011 | 0.0016 |
| Our DFT code | r2scan+rvv10 | 500 | In6Zr2Ta4F46 | 13.806 | 11 | −119101.59003 | 1.5719 7.1619 | 0.002 | 0.0020 |
